# The study of a defect in HSE06 for F1-1: Mg2SbP3O12

Its self-consistent runs, the preliminary ones and those for corrections included. Energies and band edges depend on the cutoff and k-points, and different programs and functionals share no zero. A gap that is reported also takes in k-points off these meshes
| Program | Functional | Cutoff (eV) | Cell | Å³/atom | k-points | Energy (eV) | Band edges on its mesh (eV) | Pressure (GPa) | Largest force (eV/Å) |
| --- | --- | --- | --- | --- | --- | --- | --- | --- | --- |
| Our DFT code | r2scan+rvv10 | 500 | Mg4Sb2P6O24 | 10.974 | 14 | −38914.01121 | 5.6115 8.7457 | 0.381 | 0.0859 |
| Our DFT code | r2scan+rvv10 | 500 | Mg4Sb2P6O24 | 11.007 | 14 | −38914.01433 | 5.5717 8.7302 | 0.002 | 0.0079 |
| Our DFT code | r2scan+rvv10 | 500 | Mg4Sb2P6O24 | 11.007 | 61 | −38914.01441 | 5.5745 8.7301 | 0.002 | 0.0078 |
| Our DFT code | r2scan (the frozen core as stored) | 500 | Mg4Sb2P6O24 | 11.007 | 14 | −38929.07176 | 5.5774 8.7493 | 0.895 | 0.0992 |
| Our DFT code | r2scan (the frozen core as stored) | 500 | Mg4Sb2P6O24 | 11.007 | 61 | −38929.07184 | 5.5807 8.7493 | 0.895 | 0.0992 |
| Our DFT code | r2scan (the frozen core as stored) | 500 | Mg4Sb2P6O24 | 11.007 | 61 | −38929.07184 | 5.5807 8.7493 |  |  |
| Our DFT code | hse06 (the frozen core as stored) | 500 | Mg4Sb2P6O24 | 11.007 | 14 | −38845.29284 | 4.7057 9.0309 |  |  |
| Our DFT code | r2scan (the frozen core as stored) | 500 | Mg4Sb2P6O24 | 11.007 | 31 | −38929.07180 | 5.5807 8.7493 | 0.895 | 0.0992 |
| VASP | r2scan | 420 | Mg4Sb2P6O24 | 11.007 | 31 | −353.47626 |  | −3.066 | 0.2289 |
| VASP | r2scan+rvv10 | 420 | Mg4Sb2P6O24 | 11.007 | 31 | −347.81626 |  | −3.993 | 0.1560 |
| Our DFT code | r2scan | 500 | Mg4Sb2P6O24 | 11.007 | 14 | −38929.10563 | 5.5808 8.7545 | 1.010 | 0.0694 |
| Our DFT code | r2scan | 500 | Mg4Sb2P6O24 | 11.007 | 61 | −38929.10571 | 5.5840 8.7545 | 1.011 | 0.0694 |
| Our DFT code | r2scan | 500 | Mg4Sb2P6O24 | 11.007 | 14 | −38929.10563 | 5.5808 8.7545 |  |  |

Its other runs
| Program | Run | Functional | Cutoff or basis | Atoms | k-mesh | Charge | Energy (eV) | Levels round the gap (eV) |
| --- | --- | --- | --- | --- | --- | --- | --- | --- |
| VASP | supercell | pbesol | 420 eV | 108 | one point |  | −772.41171 | 3.006 3.042 5.652 5.754 |
| VASP | supercell | pbesol | 420 eV | 109 | one point | +1 | −780.84458 | 3.090 3.116 5.636 5.782 |
| VASP | supercell | pbesol | 420 eV | 109 | one point | +1 | −780.07521 | 3.053 3.126 5.330 5.795 |
| VASP | supercell | pbesol | 420 eV | 109 | one point | +1 | −780.70300 | 3.045 3.129 5.566 5.806 |
| VASP | supercell | pbesol | 420 eV | 109 | one point | +1 | −780.66835 | 3.074 3.128 5.661 5.755 |
| VASP | supercell | pbesol | 420 eV | 109 | one point | -1 | −770.86803 | 3.203 4.179 5.623 5.718 |
| VASP | supercell | pbesol | 420 eV | 109 | one point | -1 | −768.19628 | 3.244 4.234 5.638 5.728 |
| VASP | supercell | pbesol | 420 eV | 109 | one point | -1 | −770.47874 | 3.295 4.429 5.541 5.742 |
| VASP | supercell | pbesol | 420 eV | 109 | one point | -1 | −770.77040 | 3.240 4.274 5.626 5.735 |
| VASP | supercell | pbesol | 420 eV | 109 | one point |  | −775.63201 | 3.134 4.664 5.690 5.820; 3.079 3.146 5.006 5.693 |
| VASP | supercell | pbesol | 420 eV | 109 | one point |  | −775.27607 | 3.095 4.293 5.690 5.781; 3.068 3.103 4.712 5.694 |
| VASP | supercell | r2scan+rvv10 | 420 eV | 108 | one point |  | −1043.46600 | 2.649 2.683 6.015 6.125 |
| VASP | supercell | r2scan+rvv10 | 420 eV | 109 | one point | +1 | −1051.83412 | 2.729 2.761 6.012 6.158 |
| VASP | supercell | r2scan+rvv10 | 420 eV | 109 | one point | -1 | −1041.69128 | 2.852 3.990 5.988 6.074 |
| VASP | supercell | r2scan+rvv10 | 420 eV | 109 | one point |  | −1046.49825 | 2.775 4.598 6.051 6.190; 2.715 2.789 5.302 6.054 |
| VASP | supercell distorted for a carrier | pbesol | 420 eV | 109 | one point | +1 | −779.98058 | 3.090 3.226 3.873 5.738 |
| VASP | supercell distorted for a carrier | pbesol | 420 eV | 109 | one point | +1 | −779.98393 | 3.123 3.230 4.008 5.728 |
| VASP | supercell distorted for a carrier | pbesol | 420 eV | 109 | one point | +1 | −779.97950 | 3.090 3.222 3.994 5.775 |
| VASP | supercell distorted for a carrier | pbesol | 420 eV | 109 | one point | +1 | −779.98592 | 3.115 3.238 3.904 5.724 |
| VASP | supercell distorted for a carrier | r2scan+rvv10 | 420 eV | 109 | one point | +1 | −1050.77356 | 2.741 2.900 3.828 6.129 |
| VASP | supercell distorted for a carrier | r2scan+rvv10 | 420 eV | 109 | one point | +1 | −1050.79194 | 2.742 2.886 3.975 6.157 |
| VASP | supercell | pbesol | 420 eV | 109 | one point | +1 | −780.85065 | 3.089 3.117 5.643 5.780 |
| VASP | supercell | pbesol | 420 eV | 109 | one point | +1 | −780.85066 | 3.091 3.117 5.635 5.784 |
| VASP | supercell | pbesol | 420 eV | 108 | one point |  | −772.41141 | 3.008 3.043 5.650 5.753 |
| VASP | supercell | hse06 | 420 eV | 109 | one point | +1 | −932.59449 | 1.841 1.876 6.304 6.452 |
| VASP | supercell | hse06 | 420 eV | 108 | one point |  | −923.72986 | 1.760 1.797 6.309 6.418 |
| VASP | supercell | hse06 | 420 eV | 109 | one point | -1 | −922.42892 | 1.970 3.396 6.283 6.367 |
| VASP | supercell | hse06 | 420 eV | 109 | one point |  | −927.21490 | 1.874 4.196 6.351 6.478; 1.821 1.890 5.691 6.356 |
